# The study of a defect in HSE06 for S1: Mg5Sb4S2O9

Its self-consistent runs, the preliminary ones and those for corrections included. Energies and band edges depend on the cutoff and k-points, and different programs and functionals share no zero. A gap that is reported also takes in k-points off these meshes
| Program | Functional | Cutoff (eV) | Cell | Å³/atom | k-points | Energy (eV) | Band edges on its mesh (eV) | Pressure (GPa) | Largest force (eV/Å) |
| --- | --- | --- | --- | --- | --- | --- | --- | --- | --- |
| Our DFT code | r2scan+rvv10 | 500 | Mg10Sb8O18S4 | 16.155 | 10 | −85119.37241 | 6.1597 8.9893 | −0.087 | 0.1417 |
| Our DFT code | r2scan+rvv10 | 500 | Mg10Sb8O18S4 | 16.160 | 10 | −85119.37764 | 6.1603 9.0038 | −0.012 | 0.0095 |
| Our DFT code | r2scan+rvv10 | 500 | Mg10Sb8O18S4 | 16.160 | 37 | −85119.37749 | 6.1758 8.9076 | −0.012 | 0.0095 |
| Our DFT code | r2scan (the frozen core as stored) | 500 | Mg10Sb8O18S4 | 16.160 | 10 | −85146.57961 | 6.1740 9.0524 | 0.825 | 0.0538 |
| Our DFT code | r2scan (the frozen core as stored) | 500 | Mg10Sb8O18S4 | 16.160 | 37 | −85146.57948 | 6.1893 8.9595 | 0.825 | 0.0537 |
| Our DFT code | r2scan (the frozen core as stored) | 500 | Mg10Sb8O18S4 | 16.160 | 37 | −85146.57948 | 6.1893 8.9595 |  |  |
| Our DFT code | hse06 (the frozen core as stored) | 500 | Mg10Sb8O18S4 | 16.160 | 6 | −84998.12966 | 5.8138 9.2034 |  |  |
| Our DFT code | r2scan (the frozen core as stored) | 500 | Mg10Sb8O18S4 | 16.160 | 22 | −85146.57950 | 6.1837 8.9773 | 0.825 | 0.0537 |
| VASP | r2scan | 420 | Mg10Sb8O18S4 | 16.160 | 22 | −466.78744 |  | −0.703 | 0.1115 |
| VASP | r2scan+rvv10 | 420 | Mg10Sb8O18S4 | 16.160 | 22 | −460.32948 |  | −1.446 | 0.1859 |
| Our DFT code | r2scan | 500 | Mg10Sb8O18S4 | 16.160 | 10 | −85146.58883 | 6.1758 9.0533 | 0.836 | 0.0516 |
| Our DFT code | r2scan | 500 | Mg10Sb8O18S4 | 16.160 | 37 | −85146.58870 | 6.1911 8.9601 | 0.836 | 0.0517 |
| Our DFT code | r2scan | 500 | Mg10Sb8O18S4 | 16.160 | 10 | −85146.58883 | 6.1758 9.0533 |  |  |
| Our DFT code | r2scan | 500 | Mg10Sb8O18S4 | 16.160 | 16 | −85146.58869 | 6.1785 9.0177 |  |  |

Its other runs
| Program | Run | Functional | Cutoff or basis | Atoms | k-mesh | Charge | Energy (eV) | Levels round the gap (eV) |
| --- | --- | --- | --- | --- | --- | --- | --- | --- |
| VASP | supercell | pbesol | 300 eV | 80 | one point |  | −476.08140 | 3.419 3.556 6.102 6.194 |
| VASP | supercell | pbesol | 300 eV | 80 | one point | +1 | −487.69297 | 3.449 3.586 6.099 6.206 |
| VASP | supercell | pbesol | 300 eV | 80 | one point | +1 | −487.85790 | 3.461 3.603 6.078 6.195 |
| VASP | supercell | pbesol | 300 eV | 80 | one point | +1 | −487.76773 | 3.460 3.595 6.072 6.152 |
| VASP | supercell | pbesol | 300 eV | 80 | one point | -1 | −477.16780 | 3.872 4.181 6.078 6.126 |
| VASP | supercell | pbesol | 300 eV | 80 | one point | -1 | −477.16560 | 3.885 4.189 6.083 6.130 |
| VASP | supercell | pbesol | 300 eV | 80 | one point | -1 | −476.46676 | 3.558 5.251 6.055 6.107 |
| VASP | supercell | pbesol | 300 eV | 80 | one point | -1 | −477.16692 | 3.878 4.181 6.078 6.125 |
| VASP | supercell | pbesol | 300 eV | 80 | one point | -1 | −477.16616 | 3.874 4.188 6.079 6.124 |
| VASP | supercell | pbesol | 300 eV | 80 | one point | +1 | −487.85686 | 3.466 3.602 6.080 6.202 |
| VASP | supercell | pbesol | 300 eV | 80 | one point |  | −481.92487 | 3.579 5.771 6.101 6.159; 3.451 3.593 6.006 6.167 |
| VASP | supercell | pbesol | 300 eV | 80 | one point |  | −481.89633 | 3.582 5.510 6.116 6.193; 3.491 3.595 5.829 6.149 |
| VASP | supercell | pbesol | 300 eV | 80 | one point |  | −481.92179 | 3.572 5.770 6.096 6.161; 3.453 3.587 5.992 6.163 |
| VASP | supercell | r2scan+rvv10 | 420 eV | 80 | one point |  | −920.63424 | 3.083 3.241 6.149 6.239 |
| VASP | supercell | r2scan+rvv10 | 420 eV | 80 | one point | +1 | −934.41812 | 3.135 3.291 6.130 6.232 |
| VASP | supercell | r2scan+rvv10 | 420 eV | 80 | one point | -1 | −923.80317 | 3.657 3.972 6.133 6.187 |
| VASP | supercell | r2scan+rvv10 | 420 eV | 80 | one point |  | −928.50704 | 3.265 5.638 6.066 6.203; 3.128 3.287 6.069 6.214 |
| VASP | supercell distorted for a carrier | pbesol | 300 eV | 80 | one point | +1 | −487.31098 | 3.479 3.621 5.200 6.004 |
| VASP | supercell distorted for a carrier | pbesol | 300 eV | 80 | one point | +1 | −487.20158 | 3.508 3.633 5.240 5.658 |
| VASP | supercell distorted for a carrier | pbesol | 300 eV | 80 | one point | +1 | −487.01039 | 3.477 3.600 4.776 5.838 |
| VASP | supercell distorted for a carrier | pbesol | 300 eV | 80 | one point | +1 | −487.32071 | 3.497 3.629 5.415 5.908 |
| VASP | supercell distorted for a carrier | pbesol | 300 eV | 80 | one point | +1 | −487.23703 | 3.478 3.619 5.133 5.968 |
| VASP | supercell distorted for a carrier | r2scan+rvv10 | 420 eV | 80 | one point | +1 | −933.40340 | 3.150 3.293 4.554 5.836 |
| VASP | supercell distorted for a carrier | r2scan+rvv10 | 420 eV | 80 | one point | +1 | −933.73266 | 3.160 3.318 5.021 5.980 |
| VASP | supercell | pbesol | 300 eV | 80 | one point | +1 | −487.85939 | 3.464 3.603 6.082 6.199 |
| VASP | supercell | pbesol | 300 eV | 80 | one point | +1 | −487.85687 | 3.465 3.603 6.067 6.194 |
| VASP | supercell | pbesol | 300 eV | 80 | one point |  | −476.07833 | 3.421 3.554 6.104 6.195 |
| VASP | supercell | hse06 | 420 eV | 80 | one point | +1 | −568.24320 | 2.713 2.889 6.356 6.469 |
| VASP | supercell | hse06 | 420 eV | 80 | one point |  | −555.44611 | 2.655 2.833 6.367 6.480 |
| VASP | supercell | hse06 | 420 eV | 80 | one point | -1 | −557.52040 | 3.312 3.656 6.365 6.394 |
| VASP | supercell | hse06 | 420 eV | 80 | one point |  | −562.40961 | 2.835 4.683 6.374 6.439; 2.683 2.849 6.145 6.432 |
